# More states and competing phases in DFT: Ca3Cr2Ga2O3F18

DFT here is VASP in r²SCAN+rVV10.

CrO2F2, as DFT relaxed it:
P21/c; a 5.689, b 4.841, c 8.828, α 90.0, β 93.1, γ 90.0
Cr 4e 0.307 0.443 0.125
O 4e 0.898 0.386 0.814
O 4e 0.806 0.675 0.441
F 4e 0.347 0.640 0.952
F 4e 0.547 0.676 0.705
Cr has 4 O/F at 1.55–1.83 Å.

The relaxation of CrO2F2 on the coarser k-mesh, printed by the script:
step   energy/eV  volume/Å³  force/(eV/Å)  pressure/GPa  cycles
   1  -174.76182    276.195        0.8229         -3.24      11
   2  -174.79947    270.704         0.849        -3.197      12
   3  -174.85942    262.176        0.8643        -3.066      13
   4  -174.90616    254.221        0.8127         -2.52      13
   5  -174.97091    246.697        0.2027        -0.842      13
   6  -174.98195    244.113        0.1319          0.06      11
   7   -174.9894    243.651        0.1628        -0.268      12
   8  -174.99316    244.161        0.0525         0.007      13
   9  -174.99265    242.772        0.0136         0.013      12

VASP's OSZICAR for CrO2F2, on the final 5×4×3 k-mesh:
       N       E                     dE             d eps       ncg     rms          rms(c)
DAV:   1    -0.175301649952E+03   -0.17530E+03   -0.33862E+00  8104   0.356E+01    0.515E+00
DAV:   2    -0.176431898092E+03   -0.11302E+01   -0.17039E+00  8304   0.527E+01    0.124E+01
DAV:   3    -0.174995645301E+03    0.14363E+01   -0.61308E-01  8280   0.363E+01    0.117E+00
DAV:   4    -0.174992933881E+03    0.27114E-02   -0.13677E-01  8624   0.321E+00    0.633E-01
DAV:   5    -0.174992307279E+03    0.62660E-03   -0.87048E-03  8848   0.140E+00    0.280E-01
DAV:   6    -0.174992061541E+03    0.24574E-03   -0.14485E-03  8864   0.665E-01    0.149E-01
DAV:   7    -0.174992014123E+03    0.47418E-04   -0.48654E-04  8616   0.233E-01    0.372E-02
DAV:   8    -0.174992019290E+03   -0.51667E-05   -0.82533E-05  6840   0.154E-01    0.128E-02
DAV:   9    -0.174992023051E+03   -0.37615E-05   -0.71344E-06  2984   0.546E-02
   1 F= -.17499202E+03 E0= -.17499202E+03  d E =-.282487E-20

CaCrO2F4, as DFT relaxed it:
P1; a 5.455, b 6.525, c 6.639, α 76.0, β 68.9, γ 71.8
Ca 0.193 0.460 0.860
Ca 0.628 0.157 0.243
Cr 0.849 0.505 0.388
Cr 0.952 0.093 0.707
O 0.850 0.198 0.479
O 0.418 0.785 0.966
O 0.374 0.843 0.138
O 0.966 0.843 0.774
F 0.227 0.419 0.209
F 0.948 0.462 0.646
F 0.774 0.481 0.137
F 0.031 0.147 0.941
F 0.311 0.077 0.555
F 0.479 0.572 0.550
F 0.587 0.196 0.889
F 0.838 0.804 0.292
Ca has 7 O/F at 2.21–2.45 Å; Cr has 5 or 6 O/F at 1.57–1.95 Å, not counting any longer bonds; O–O contacts of 1.21 Å.

The relaxation of CaCrO2F4 on the coarser k-mesh, printed by the script:
step   energy/eV  volume/Å³  force/(eV/Å)  pressure/GPa  cycles
   1  -147.91063    211.215        0.3722        -0.379      22
   2  -147.92104    207.014        0.3522          0.64      13
   3  -147.94332    207.435        0.1917         -0.09      14
   4  -147.94878    207.669         0.109         0.056      12
   5  -147.94923    207.655        0.0218        -0.048      14
   6  -147.94945    207.365        0.0274        -0.016      13
   7  -147.94954    207.183        0.0164         0.007      13

VASP's OSZICAR for CaCrO2F4, on the final 5×4×4 k-mesh:
       N       E                     dE             d eps       ncg     rms          rms(c)
DAV:   1     0.337042006504E+04    0.33704E+04   -0.62238E+04 15416   0.203E+03
DAV:   2     0.515425020852E+03   -0.28550E+04   -0.27361E+04 20241   0.113E+03
DAV:   3    -0.135908056974E+03   -0.65133E+03   -0.60409E+03 27012   0.539E+02
DAV:   4    -0.223185474507E+03   -0.87277E+02   -0.84568E+02 28560   0.245E+02
DAV:   5    -0.230611170993E+03   -0.74257E+01   -0.72788E+01 28528   0.699E+01
DAV:   6    -0.231472844100E+03   -0.86167E+00   -0.84399E+00 28248   0.240E+01    0.482E+01
DAV:   7    -0.151499624234E+03    0.79973E+02   -0.37323E+01 26576   0.103E+02    0.280E+01
DAV:   8    -0.148629127917E+03    0.28705E+01   -0.41554E+01 27328   0.417E+01    0.257E+01
DAV:   9    -0.147193193504E+03    0.14359E+01   -0.12814E+01 27216   0.412E+01    0.189E+01
DAV:  10    -0.147756192367E+03   -0.56300E+00   -0.16653E+00 26592   0.184E+01    0.157E+01
DAV:  11    -0.147786369772E+03   -0.30177E-01   -0.24553E+00 26784   0.209E+01    0.945E+00
DAV:  12    -0.147882670246E+03   -0.96300E-01   -0.44369E-01 27520   0.672E+00    0.618E+00
DAV:  13    -0.147946240468E+03   -0.63570E-01   -0.33207E-01 26720   0.879E+00    0.155E+00
DAV:  14    -0.147946295319E+03   -0.54851E-04   -0.76937E-02 26320   0.400E+00    0.864E-01
DAV:  15    -0.147948051009E+03   -0.17557E-02   -0.25488E-02 26320   0.239E+00    0.385E-01
DAV:  16    -0.147948961628E+03   -0.91062E-03   -0.85363E-03 27640   0.857E-01    0.295E-01
DAV:  17    -0.147948929017E+03    0.32611E-04   -0.27538E-03 27248   0.931E-01    0.122E-01
DAV:  18    -0.147949250654E+03   -0.32164E-03   -0.68166E-04 26936   0.273E-01    0.567E-02
DAV:  19    -0.147949284962E+03   -0.34307E-04   -0.13416E-04 27712   0.140E-01    0.362E-02
DAV:  20    -0.147949294783E+03   -0.98217E-05   -0.28162E-05 18616   0.793E-02    0.204E-02
DAV:  21    -0.147949292187E+03    0.25969E-05   -0.10451E-05 12392   0.560E-02
   1 F= -.14794929E+03 E0= -.14794929E+03  d E =-.224088E-57  mag=     5.9997

CrO3, as DFT relaxed it:
Ama2; a 5.681, b 8.273, c 4.669, α 90.0, β 90.0, γ 90.0
Cr 4b 0.250 0.103 0.493
O 4b 0.750 0.382 0.327
O 4b 0.750 0.223 0.862
O 4a 0.500 0.000 0.377
Cr has 4 O at 1.56–1.74 Å.

The relaxation of CrO3 on the coarser k-mesh, printed by the script:
step  energy/eV  volume/Å³  force/(eV/Å)  pressure/GPa  cycles
   1  -80.81726    115.092        0.6281        -2.723      11
   2  -80.82707    112.804         0.618        -2.332      11
   3  -80.84376    109.092        0.0304         0.205      11
   4  -80.84504    109.699        0.0151         0.049      11

VASP's OSZICAR for CrO3, on the final 6×6×4 k-mesh:
       N       E                     dE             d eps       ncg     rms          rms(c)
DAV:   1    -0.822634437990E+02   -0.82263E+02   -0.22171E+00  6232   0.629E+01    0.102E+01
DAV:   2    -0.861130777260E+02   -0.38496E+01   -0.61135E+00  7176   0.124E+02    0.244E+01
DAV:   3    -0.809607349296E+02    0.51523E+01   -0.32060E+00  7080   0.103E+02    0.168E+00
DAV:   4    -0.808685253607E+02    0.92210E-01   -0.67264E-01  6792   0.665E+00    0.148E+00
DAV:   5    -0.808477195685E+02    0.20806E-01   -0.20929E-02  7144   0.474E+00    0.501E-01
DAV:   6    -0.808458758461E+02    0.18437E-02   -0.75992E-03  7088   0.267E+00    0.234E-01
DAV:   7    -0.808458973449E+02   -0.21499E-04   -0.70952E-04  6328   0.432E-01    0.129E-01
DAV:   8    -0.808458462943E+02    0.51051E-04   -0.16262E-04  7168   0.290E-01    0.626E-02
DAV:   9    -0.808458371642E+02    0.91301E-05   -0.16980E-05  5664   0.868E-02    0.415E-02
DAV:  10    -0.808458255940E+02    0.11570E-04   -0.28036E-05  5760   0.147E-01    0.923E-03
DAV:  11    -0.808458251994E+02    0.39468E-06   -0.23628E-06  2856   0.291E-02
   1 F= -.80845825E+02 E0= -.80845825E+02  d E =-.101777E-18

CaCrO4, as DFT relaxed it:
I41/amd (origin choice 1); a 7.189, b 7.189, c 6.237, α 90.0, β 90.0, γ 90.0
Ca 4a 0.000 0.500 0.250
Cr 4b 0.000 0.000 0.500
O 16h 0.500 0.819 0.410
Ca has 8 O at 2.36–2.49 Å; Cr has 4 O at 1.64 Å.

The relaxation of CaCrO4 on the coarser k-mesh, printed by the script:
step   energy/eV  volume/Å³  force/(eV/Å)  pressure/GPa  cycles
   1  -133.26495    164.064        0.2539        -2.294      16
   2  -133.28371    161.044        0.0188         0.137      12
   3  -133.28378    161.191        0.0014        -0.047      15

VASP's OSZICAR for CaCrO4, on the final 5×5×5 k-mesh:
       N       E                     dE             d eps       ncg     rms          rms(c)
DAV:   1    -0.133999122216E+03   -0.13400E+03   -0.27040E+00  4248   0.428E+01    0.726E+00
DAV:   2    -0.135457961036E+03   -0.14588E+01   -0.35645E+00  4544   0.699E+01    0.141E+01
DAV:   3    -0.133266260863E+03    0.21917E+01   -0.15473E+00  4424   0.517E+01    0.152E+00
DAV:   4    -0.133288460439E+03   -0.22200E-01   -0.30438E-01  4696   0.411E+00    0.117E+00
DAV:   5    -0.133284271874E+03    0.41886E-02   -0.20021E-02  4352   0.403E+00    0.560E-01
DAV:   6    -0.133284163908E+03    0.10797E-03   -0.41614E-03  4744   0.835E-01    0.268E-01
DAV:   7    -0.133283901157E+03    0.26275E-03   -0.44202E-04  4328   0.448E-01    0.180E-01
DAV:   8    -0.133283899849E+03    0.13080E-05   -0.40483E-05  3880   0.116E-01    0.157E-01
DAV:   9    -0.133283866053E+03    0.33797E-04   -0.32300E-05  3064   0.787E-02    0.134E-01
DAV:  10    -0.133283866571E+03   -0.51795E-06   -0.26964E-06  1960   0.327E-02
   1 F= -.13328387E+03 E0= -.13328387E+03  d E =-.640128E-43

Cr2O3, as DFT relaxed it:
R-3c; a 4.989, b 4.989, c 13.483, α 90.0, β 90.0, γ 120.0
Cr 12c 0.667 0.333 0.183
O 18e 0.968 0.635 0.083
Cr has 6 O at 1.97–2.02 Å.

The relaxation of Cr2O3 on the coarser k-mesh, printed by the script:
step   energy/eV  volume/Å³  force/(eV/Å)  pressure/GPa  cycles
   1  -125.20047     97.731         0.041        -2.183      20
   2  -125.20752     96.862         0.002         0.048      12

VASP's OSZICAR for Cr2O3, on the final 6×6×5 k-mesh:
       N       E                     dE             d eps       ncg     rms          rms(c)
DAV:   1     0.262014590302E+04    0.26201E+04   -0.46085E+04 17496   0.254E+03
DAV:   2     0.313945254336E+03   -0.23062E+04   -0.22123E+04 18536   0.123E+03
DAV:   3    -0.112412823260E+03   -0.42636E+03   -0.38889E+03 26088   0.647E+02
DAV:   4    -0.176293070401E+03   -0.63880E+02   -0.58366E+02 27296   0.270E+02
DAV:   5    -0.183429875739E+03   -0.71368E+01   -0.67294E+01 27408   0.871E+01
DAV:   6    -0.184314803498E+03   -0.88493E+00   -0.83574E+00 27376   0.275E+01    0.397E+01
DAV:   7    -0.126595461740E+03    0.57719E+02   -0.48602E+01 23544   0.126E+02    0.211E+01
DAV:   8    -0.124658445837E+03    0.19370E+01   -0.32860E+01 26400   0.821E+01    0.165E+01
DAV:   9    -0.124946204887E+03   -0.28776E+00   -0.22139E+00 26336   0.337E+01    0.139E+01
DAV:  10    -0.124740720259E+03    0.20548E+00   -0.32015E+00 27744   0.235E+01    0.843E+00
DAV:  11    -0.125186713880E+03   -0.44599E+00   -0.60008E-01 27104   0.147E+01    0.193E+00
DAV:  12    -0.125204193549E+03   -0.17480E-01   -0.23682E-01 28160   0.803E+00    0.713E-01
DAV:  13    -0.125205159195E+03   -0.96565E-03   -0.14523E-02 26944   0.229E+00    0.452E-01
DAV:  14    -0.125206910814E+03   -0.17516E-02   -0.21843E-03 28128   0.757E-01    0.130E-01
DAV:  15    -0.125207086922E+03   -0.17611E-03   -0.14173E-04 27360   0.201E-01    0.573E-02
DAV:  16    -0.125207090266E+03   -0.33441E-05   -0.12172E-04 25680   0.265E-01    0.486E-02
DAV:  17    -0.125207101781E+03   -0.11515E-04   -0.12713E-05 16480   0.654E-02    0.246E-02
DAV:  18    -0.125207115365E+03   -0.13584E-04   -0.15745E-05 15416   0.545E-02    0.749E-03
DAV:  19    -0.125207118925E+03   -0.35599E-05   -0.43018E-06 10856   0.344E-02    0.618E-03
DAV:  20    -0.125207115855E+03    0.30704E-05   -0.72444E-07  9680   0.230E-02    0.475E-03
DAV:  21    -0.125207114500E+03    0.13545E-05   -0.90516E-07  9680   0.215E-02
   1 F= -.12520711E+03 E0= -.12520711E+03  d E =-.150363E-13  mag=    12.0000

CrO2, as DFT relaxed it:
P42/mnm; a 4.392, b 4.392, c 2.910, α 90.0, β 90.0, γ 90.0
Cr 2b 0.000 0.000 0.500
O 4f 0.197 0.197 0.000
Cr has 6 O at 1.88–1.90 Å.

The relaxation of CrO2 on the coarser k-mesh, printed by the script:
step  energy/eV  volume/Å³  force/(eV/Å)  pressure/GPa  cycles
   1  -69.54626     56.649        0.0017        -2.257      20
   2  -69.55044     56.131        0.0031         0.035      12

VASP's OSZICAR for CrO2, on the final 11×8×8 k-mesh:
       N       E                     dE             d eps       ncg     rms          rms(c)
DAV:   1     0.904352912943E+03    0.90435E+03   -0.31812E+04 21640   0.225E+03
DAV:   2    -0.629179931890E+01   -0.91064E+03   -0.84141E+03 22504   0.107E+03
DAV:   3    -0.107431330067E+03   -0.10114E+03   -0.96073E+02 28320   0.374E+02
DAV:   4    -0.111060517385E+03   -0.36292E+01   -0.35512E+01 27848   0.713E+01
DAV:   5    -0.111149607857E+03   -0.89090E-01   -0.88353E-01 25576   0.108E+01
DAV:   6    -0.111155191897E+03   -0.55840E-02   -0.55676E-02 27328   0.263E+00    0.362E+01
DAV:   7    -0.716274795049E+02    0.39528E+02   -0.22968E+01 24208   0.122E+02    0.193E+01
DAV:   8    -0.705630622158E+02    0.10644E+01   -0.16121E+01 28016   0.104E+02    0.190E+01
DAV:   9    -0.696190111544E+02    0.94405E+00   -0.35367E+00 27000   0.705E+01    0.138E+01
DAV:  10    -0.700093136666E+02   -0.39030E+00   -0.10343E+00 27680   0.368E+01    0.785E+00
DAV:  11    -0.695833265322E+02    0.42599E+00   -0.43814E-01 24944   0.271E+01    0.236E+00
DAV:  12    -0.695573762033E+02    0.25950E-01   -0.15287E-01 27456   0.104E+01    0.636E-01
DAV:  13    -0.695558526529E+02    0.15236E-02   -0.10151E-02 27152   0.179E+00    0.379E-01
DAV:  14    -0.695538251982E+02    0.20275E-02   -0.39629E-03 27240   0.230E+00    0.993E-02
DAV:  15    -0.695538684105E+02   -0.43212E-04   -0.52770E-04 26760   0.456E-01    0.352E-02
DAV:  16    -0.695538877072E+02   -0.19297E-04   -0.43954E-05 25816   0.129E-01    0.236E-02
DAV:  17    -0.695538859091E+02    0.17981E-05   -0.96656E-06 16488   0.999E-02
   1 F= -.69553886E+02 E0= -.69551331E+02  d E =-.510987E-02  mag=     3.9998

Ca2CrOF7, as DFT relaxed it:
P-1; a 6.241, b 6.357, c 8.096, α 102.1, β 91.2, γ 114.6
Ca 2i 0.397 0.237 0.287
Ca 2i 0.026 0.677 0.370
Cr 2i 0.693 0.897 0.230
O 2i 0.996 0.560 0.952
F 2i 0.984 0.043 0.776
F 2i 0.353 0.144 0.004
F 2i 0.768 0.231 0.287
F 2i 0.751 0.935 0.474
F 2i 0.372 0.842 0.252
F 2i 0.650 0.578 0.220
F 2i 0.765 0.528 0.560
Ca has 7 or 8 O/F at 2.23–2.69 Å; Cr has 6 F at 1.86–1.94 Å; O–O contacts of 1.21 Å.

The relaxation of Ca2CrOF7 on the coarser k-mesh, printed by the script:
step   energy/eV  volume/Å³  force/(eV/Å)  pressure/GPa  cycles
   1  -206.35549    290.693        0.3143        -0.039      21
   2  -206.36763    284.905        0.3112         0.864      13
   3  -206.37953    285.297        0.0796        -0.039      13
   4  -206.38146    284.974        0.1061        -0.144      13
   5  -206.38295    283.802        0.0832         0.056      13
   6  -206.38497    283.264        0.0584         0.123      12
   7  -206.38525    283.495        0.0117        -0.089      14

VASP's OSZICAR for Ca2CrOF7, on the final 4×4×3 k-mesh:
       N       E                     dE             d eps       ncg     rms          rms(c)
DAV:   1     0.477057592890E+04    0.47706E+04   -0.85770E+04 13064   0.202E+03
DAV:   2     0.777312442958E+03   -0.39933E+04   -0.38429E+04 17016   0.114E+03
DAV:   3    -0.162729044201E+03   -0.94004E+03   -0.87540E+03 23024   0.546E+02
DAV:   4    -0.295709268213E+03   -0.13298E+03   -0.12970E+03 24128   0.258E+02
DAV:   5    -0.307763400706E+03   -0.12054E+02   -0.11774E+02 24128   0.771E+01
DAV:   6    -0.309368021155E+03   -0.16046E+01   -0.15610E+01 23952   0.288E+01    0.477E+01
DAV:   7    -0.209818758396E+03    0.99549E+02   -0.44088E+01 21320   0.751E+01    0.250E+01
DAV:   8    -0.207791050086E+03    0.20277E+01   -0.16823E+01 22928   0.274E+01    0.197E+01
DAV:   9    -0.206387897739E+03    0.14032E+01   -0.95412E+00 22584   0.246E+01    0.147E+01
DAV:  10    -0.206349938036E+03    0.37960E-01   -0.17825E+00 22920   0.140E+01    0.966E+00
DAV:  11    -0.206392787526E+03   -0.42849E-01   -0.11153E+00 21640   0.101E+01    0.218E+00
DAV:  12    -0.206397808024E+03   -0.50205E-02   -0.24661E-01 22936   0.594E+00    0.103E+00
DAV:  13    -0.206385064790E+03    0.12743E-01   -0.76472E-02 22112   0.328E+00    0.553E-01
DAV:  14    -0.206386847365E+03   -0.17826E-02   -0.12745E-02 22880   0.117E+00    0.336E-01
DAV:  15    -0.206387053864E+03   -0.20650E-03   -0.39763E-03 21904   0.524E-01    0.178E-01
DAV:  16    -0.206387549575E+03   -0.49571E-03   -0.16555E-03 21320   0.345E-01    0.834E-02
DAV:  17    -0.206387530110E+03    0.19464E-04   -0.48720E-04 22544   0.232E-01    0.485E-02
DAV:  18    -0.206387528185E+03    0.19259E-05   -0.17058E-04 21000   0.891E-02    0.248E-02
DAV:  19    -0.206387517975E+03    0.10209E-04   -0.36910E-05 15032   0.490E-02    0.163E-02
DAV:  20    -0.206387516094E+03    0.18808E-05   -0.83228E-06 10816   0.433E-02
   1 F= -.20638752E+03 E0= -.20638752E+03  d E =-.289696E-78  mag=     8.0000

CrGaOF6, as DFT relaxed it:
C2; a 11.413, b 7.540, c 6.157, α 90.0, β 117.9, γ 90.0
Cr 4c 0.818 0.251 0.770
Ga 4c 0.181 0.753 0.225
O 4c 0.026 0.502 0.611
F 4c 0.841 0.504 0.797
F 4c 0.146 0.228 0.500
F 4c 0.144 0.777 0.499
F 4c 0.703 0.501 0.238
F 4c 0.249 0.253 0.996
F 2a 0.000 0.780 0.000
F 2a 0.000 0.220 0.000
Cr has 6 F at 1.89–1.92 Å; Ga has 6 F at 1.87–1.92 Å; O–O contacts of 1.21 Å.

The relaxation of CrGaOF6 on the coarser k-mesh, printed by the script:
step   energy/eV  volume/Å³  force/(eV/Å)  pressure/GPa  cycles
   1  -147.44101    233.666        0.2721         1.306      21
   2  -147.42281    229.012        0.2828         2.513      15
   3  -147.46047    233.615        0.0852        -0.266      16
   4   -147.4637    234.067        0.0383        -0.025      13
   5  -147.46466    233.868        0.0243         0.202      11
   6  -147.46435    234.403        0.0244        -0.145      14
   7  -147.46482    234.169        0.0108        -0.088      14

VASP's OSZICAR for CrGaOF6, on the final 4×4×4 k-mesh:
       N       E                     dE             d eps       ncg     rms          rms(c)
DAV:   1     0.389301190110E+04    0.38930E+04   -0.73620E+04 10000   0.219E+03
DAV:   2     0.639112400052E+03   -0.32539E+04   -0.30836E+04 12544   0.110E+03
DAV:   3    -0.132872153279E+03   -0.77198E+03   -0.72660E+03 17476   0.558E+02
DAV:   4    -0.218896139339E+03   -0.86024E+02   -0.83334E+02 18688   0.219E+02
DAV:   5    -0.222690270027E+03   -0.37941E+01   -0.36764E+01 17984   0.447E+01
DAV:   6    -0.222976537036E+03   -0.28627E+00   -0.28169E+00 18984   0.127E+01    0.451E+01
DAV:   7    -0.148335462868E+03    0.74641E+02   -0.17554E+02 16464   0.842E+01    0.289E+01
DAV:   8    -0.145995895592E+03    0.23396E+01   -0.61170E+00 18760   0.328E+01    0.179E+01
DAV:   9    -0.146768174889E+03   -0.77228E+00   -0.31396E+00 17536   0.161E+01    0.125E+01
DAV:  10    -0.147252080467E+03   -0.48391E+00   -0.20472E+00 18432   0.133E+01    0.757E+00
DAV:  11    -0.147426836244E+03   -0.17476E+00   -0.85662E-01 16496   0.994E+00    0.197E+00
DAV:  12    -0.147465143806E+03   -0.38308E-01   -0.14264E-01 16688   0.382E+00    0.805E-01
DAV:  13    -0.147464478730E+03    0.66508E-03   -0.37376E-02 18088   0.193E+00    0.592E-01
DAV:  14    -0.147466190200E+03   -0.17115E-02   -0.51855E-03 17904   0.878E-01    0.440E-01
DAV:  15    -0.147465806342E+03    0.38386E-03   -0.35623E-03 17920   0.574E-01    0.139E-01
DAV:  16    -0.147465910816E+03   -0.10447E-03   -0.10307E-03 17744   0.350E-01    0.131E-01
DAV:  17    -0.147465821698E+03    0.89119E-04   -0.26561E-04 18168   0.944E-02    0.116E-01
DAV:  18    -0.147465777073E+03    0.44625E-04   -0.62193E-05 14632   0.562E-02    0.101E-01
DAV:  19    -0.147465487822E+03    0.28925E-03   -0.99514E-05 15672   0.752E-02    0.548E-02
DAV:  20    -0.147465601441E+03   -0.11362E-03   -0.24189E-05 12456   0.630E-02    0.191E-02
DAV:  21    -0.147465570299E+03    0.31142E-04   -0.51262E-06  9552   0.325E-02    0.454E-03
DAV:  22    -0.147465608628E+03   -0.38329E-04   -0.27031E-06  8896   0.268E-02    0.231E-02
DAV:  23    -0.147465593156E+03    0.15472E-04   -0.15780E-06  8656   0.217E-02    0.127E-02
DAV:  24    -0.147465586256E+03    0.69006E-05   -0.11041E-06  8368   0.170E-02    0.695E-03
DAV:  25    -0.147465580226E+03    0.60295E-05   -0.89066E-07  8192   0.155E-02    0.273E-03
DAV:  26    -0.147465575922E+03    0.43045E-05   -0.72362E-07  8080   0.131E-02
   1 F= -.14746558E+03 E0= -.14746558E+03  d E =-.193241E-23  mag=     8.0000

CaCrF6, as DFT relaxed it:
R-3; a 5.080, b 5.080, c 14.266, α 90.0, β 90.0, γ 120.0
Ca 3b 0.333 0.667 0.167
Cr 3a 0.000 0.000 0.000
F 18f 0.673 0.628 0.259
Ca has 6 F at 2.26 Å; Cr has 6 F at 1.82 Å.

The relaxation of CaCrF6 on the coarser k-mesh, printed by the script:
step  energy/eV  volume/Å³  force/(eV/Å)  pressure/GPa  cycles
   1   -71.7974    115.459        0.0889        -1.617      20
   2  -71.80991    113.163          0.09        -1.505      13
   3  -71.83194    107.721          0.08        -0.749      13
   4  -71.83464    105.797        0.0167         0.266      12
   5  -71.83486    106.387        0.0007          0.26      10
   6  -71.81771    111.642        0.0695        -1.385      14
   7   -71.8338    107.513        0.0051        -0.249      13
   8  -71.83448    106.968         0.001        -0.122      12
   9  -71.83478    106.294        0.0023          0.03      12

VASP's OSZICAR for CaCrF6, on the final 6×6×5 k-mesh:
       N       E                     dE             d eps       ncg     rms          rms(c)
DAV:   1     0.141129608133E+04    0.14113E+04   -0.34018E+04 17556   0.192E+03
DAV:   2     0.134773575658E+03   -0.12765E+04   -0.11978E+04 22300   0.105E+03
DAV:   3    -0.984702950341E+02   -0.23324E+03   -0.22516E+03 27968   0.419E+02
DAV:   4    -0.112076144846E+03   -0.13606E+02   -0.13451E+02 27352   0.129E+02
DAV:   5    -0.112671516025E+03   -0.59537E+00   -0.58472E+00 25252   0.251E+01
DAV:   6    -0.112727492273E+03   -0.55976E-01   -0.55379E-01 25982   0.743E+00    0.280E+01
DAV:   7    -0.745468616137E+02    0.38181E+02   -0.20014E+01 22912   0.754E+01    0.165E+01
DAV:   8    -0.722691291212E+02    0.22777E+01   -0.17715E+01 27808   0.765E+01    0.153E+01
DAV:   9    -0.718293982256E+02    0.43973E+00   -0.17372E+00 26382   0.424E+01    0.122E+01
DAV:  10    -0.721151478266E+02   -0.28575E+00   -0.94489E-01 27784   0.253E+01    0.910E+00
DAV:  11    -0.718655153902E+02    0.24963E+00   -0.50124E-01 25882   0.184E+01    0.332E+00
DAV:  12    -0.718378754888E+02    0.27640E-01   -0.19211E-01 27916   0.122E+01    0.964E-01
DAV:  13    -0.718359173402E+02    0.19581E-02   -0.42384E-02 27796   0.442E+00    0.451E-01
DAV:  14    -0.718360421447E+02   -0.12480E-03   -0.73986E-03 28268   0.170E+00    0.272E-01
DAV:  15    -0.718365373811E+02   -0.49524E-03   -0.68975E-04 27366   0.334E-01    0.199E-01
DAV:  16    -0.718363992174E+02    0.13816E-03   -0.48364E-04 27374   0.644E-01    0.676E-02
DAV:  17    -0.718364023921E+02   -0.31747E-05   -0.43320E-05 25670   0.784E-02    0.434E-02
DAV:  18    -0.718364066335E+02   -0.42414E-05   -0.15601E-05 15376   0.637E-02    0.683E-03
DAV:  19    -0.718364070211E+02   -0.38753E-06   -0.18789E-06  9814   0.291E-02
   1 F= -.71836407E+02 E0= -.71836407E+02  d E =-.178989E-11  mag=     2.0000

Cr2F7, as DFT relaxed it:
P21; a 7.197, b 4.831, c 12.546, α 90.0, β 97.7, γ 90.0
Cr 2a 0.973 0.243 0.893
Cr 2a 0.919 0.736 0.675
Cr 2a 0.581 0.234 0.324
Cr 2a 0.527 0.743 0.107
F 2a 0.989 0.064 0.189
F 2a 0.961 0.433 0.613
F 2a 0.832 0.366 0.329
F 2a 0.779 0.617 0.119
F 2a 0.837 0.932 0.566
F 2a 0.933 0.926 0.977
F 2a 0.882 0.040 0.767
F 2a 0.603 0.070 0.185
F 2a 0.652 0.920 0.376
F 2a 0.726 0.369 0.906
F 2a 0.674 0.611 0.693
F 2a 0.558 0.411 0.439
F 2a 0.498 0.541 0.234
F 2a 0.444 0.425 0.024
Cr has 6 F at 1.70–1.95 Å.

The relaxation of Cr2F7 on the coarser k-mesh, printed by the script:
step   energy/eV  volume/Å³  force/(eV/Å)  pressure/GPa  cycles
   1  -314.53559    480.043        0.5108         -2.46      20
   2  -314.66177    470.504        0.5209        -2.422      12
   3  -314.80569      457.6         0.478        -1.905      12
   4  -314.90933     444.78        0.3741        -1.154      12
   5  -314.95464    434.413        0.2407         -0.39      15
   6  -314.95748     429.26        0.1307         0.399      13
   7  -314.95603    432.198        0.1925         0.069      15
   8  -314.96772    435.257        0.0529        -0.169      14
   9  -314.96934    432.291        0.0303         0.159      11

VASP's OSZICAR for Cr2F7, on the final 5×3×2 k-mesh:
       N       E                     dE             d eps       ncg     rms          rms(c)
DAV:   1     0.977816079384E+04    0.97782E+04   -0.14482E+05 10624   0.234E+03
DAV:   2     0.193420529884E+04   -0.78440E+04   -0.74945E+04 12584   0.123E+03
DAV:   3    -0.953327940890E+01   -0.19437E+04   -0.17860E+04 17664   0.734E+02
DAV:   4    -0.434942576352E+03   -0.42541E+03   -0.39358E+03 18768   0.431E+02
DAV:   5    -0.493701779553E+03   -0.58759E+02   -0.56445E+02 18192   0.197E+02
DAV:   6    -0.500899663959E+03   -0.71979E+01   -0.69636E+01 18992   0.538E+01    0.593E+01
DAV:   7    -0.327753950306E+03    0.17315E+03   -0.93192E+01 16944   0.105E+02    0.353E+01
DAV:   8    -0.314967368212E+03    0.12787E+02   -0.97992E+01 18208   0.101E+02    0.277E+01
DAV:   9    -0.314607719212E+03    0.35965E+00   -0.10189E+01 17808   0.502E+01    0.242E+01
DAV:  10    -0.314838396208E+03   -0.23068E+00   -0.10374E+00 19000   0.154E+01    0.213E+01
DAV:  11    -0.315167119954E+03   -0.32872E+00   -0.29348E+00 17408   0.173E+01    0.575E+00
DAV:  12    -0.314946664636E+03    0.22046E+00   -0.10133E+00 17400   0.232E+01    0.160E+00
DAV:  13    -0.314976312245E+03   -0.29648E-01   -0.23308E-01 19048   0.370E+00    0.118E+00
DAV:  14    -0.314970238113E+03    0.60741E-02   -0.57655E-02 17760   0.399E+00    0.553E-01
DAV:  15    -0.314970976529E+03   -0.73842E-03   -0.89260E-03 18896   0.110E+00    0.286E-01
DAV:  16    -0.314970421324E+03    0.55520E-03   -0.13312E-03 17504   0.729E-01    0.142E-01
DAV:  17    -0.314970411882E+03    0.94429E-05   -0.10930E-03 17840   0.366E-01    0.589E-02
DAV:  18    -0.314970452378E+03   -0.40496E-04   -0.14272E-04 13504   0.206E-01    0.373E-02
DAV:  19    -0.314970473076E+03   -0.20698E-04   -0.15466E-04 12432   0.917E-02    0.309E-02
DAV:  20    -0.314970472932E+03    0.14345E-06   -0.21903E-05  7224   0.721E-02
   1 F= -.31497047E+03 E0= -.31497047E+03  d E =-.441702E-44  mag=    20.0001

Ca2CrGaF10, as DFT relaxed it:
P4/mmm; a 6.578, b 6.578, c 3.853, α 90.0, β 90.0, γ 90.0
Ca 2f 0.500 0.000 0.000
Cr 1d 0.500 0.500 0.500
Ga 1a 0.000 0.000 0.000
F 4o 0.500 0.208 0.500
F 4j 0.800 0.800 0.000
F 1c 0.500 0.500 0.000
F 1b 0.000 0.000 0.500
Ca has 8 F at 2.36–2.37 Å; Cr has 6 F at 1.92–1.93 Å; Ga has 6 F at 1.86–1.93 Å.

The relaxation of Ca2CrGaF10 on the coarser k-mesh, printed by the script:
step   energy/eV  volume/Å³  force/(eV/Å)  pressure/GPa  cycles
   1  -128.91801    166.968        0.3462         0.774      28
   2  -128.93313    166.708        0.0185         0.042      13

VASP's OSZICAR for Ca2CrGaF10, on the final 6×4×4 k-mesh:
       N       E                     dE             d eps       ncg     rms          rms(c)
DAV:   1     0.290066790379E+04    0.29007E+04   -0.57918E+04  8208   0.207E+03
DAV:   2     0.380419465217E+03   -0.25202E+04   -0.23947E+04 10984   0.108E+03
DAV:   3    -0.140994443600E+03   -0.52141E+03   -0.49695E+03 14256   0.495E+02
DAV:   4    -0.185176316432E+03   -0.44182E+02   -0.43219E+02 14896   0.171E+02
DAV:   5    -0.187561096706E+03   -0.23848E+01   -0.23250E+01 14408   0.374E+01
DAV:   6    -0.187794127943E+03   -0.23303E+00   -0.22893E+00 14672   0.111E+01    0.314E+01
DAV:   7    -0.131198405306E+03    0.56596E+02   -0.61553E+01 12824   0.568E+01    0.169E+01
DAV:   8    -0.129393122489E+03    0.18053E+01   -0.73829E+00 14552   0.241E+01    0.133E+01
DAV:   9    -0.128884419692E+03    0.50870E+00   -0.25766E+00 14168   0.137E+01    0.101E+01
DAV:  10    -0.128896710029E+03   -0.12290E-01   -0.93993E-01 13528   0.113E+01    0.375E+00
DAV:  11    -0.128945708536E+03   -0.48999E-01   -0.18975E-01 14240   0.389E+00    0.112E+00
DAV:  12    -0.128932330307E+03    0.13378E-01   -0.63150E-02 13984   0.351E+00    0.578E-01
DAV:  13    -0.128933728597E+03   -0.13983E-02   -0.91818E-03 14312   0.116E+00    0.377E-01
DAV:  14    -0.128933938505E+03   -0.20991E-03   -0.16694E-03 14768   0.335E-01    0.336E-01
DAV:  15    -0.128933858278E+03    0.80228E-04   -0.74948E-04 13576   0.302E-01    0.170E-01
DAV:  16    -0.128933753996E+03    0.10428E-03   -0.29218E-04 14144   0.193E-01    0.951E-02
DAV:  17    -0.128933606008E+03    0.14799E-03   -0.10494E-04 13432   0.130E-01    0.422E-02
DAV:  18    -0.128933634780E+03   -0.28772E-04   -0.42981E-05 11360   0.112E-01    0.230E-02
DAV:  19    -0.128933602363E+03    0.32417E-04   -0.60699E-06  7696   0.292E-02    0.104E-02
DAV:  20    -0.128933634386E+03   -0.32022E-04   -0.41278E-06  6608   0.302E-02    0.185E-02
DAV:  21    -0.128933618266E+03    0.16119E-04   -0.16659E-06  6408   0.241E-02    0.718E-03
DAV:  22    -0.128933610622E+03    0.76444E-05   -0.10340E-06  5648   0.159E-02    0.130E-03
DAV:  23    -0.128933613885E+03   -0.32631E-05   -0.52676E-07  5744   0.140E-02
   1 F= -.12893361E+03 E0= -.12893361E+03  d E =-.134117E-20  mag=     3.0000

GaF3, as DFT relaxed it:
R-3c; a 4.852, b 4.852, c 13.159, α 90.0, β 90.0, γ 120.0
Ga 6b 0.000 0.000 0.500
F 18e 0.700 0.667 0.417
Ga has 6 F at 1.89 Å.

The relaxation of GaF3 on the coarser k-mesh, printed by the script:
step  energy/eV  volume/Å³  force/(eV/Å)  pressure/GPa  cycles
   1  -62.15628      92.11        0.0524        -0.194      11
   2  -62.16608     90.277        0.0422         0.372      11
   3   -62.1701     89.157        0.0134        -0.202      12
   4  -62.16992      89.44        0.0018        -0.127      12

VASP's OSZICAR for GaF3, on the final 6×6×5 k-mesh:
       N       E                     dE             d eps       ncg     rms          rms(c)
DAV:   1    -0.621725364781E+02   -0.62173E+02   -0.14736E+00  6208   0.167E+01    0.180E+00
DAV:   2    -0.621708219842E+02    0.17145E-02   -0.14297E-01  8208   0.522E+00    0.172E+00
DAV:   3    -0.621716371236E+02   -0.81514E-03   -0.13231E-02  8912   0.114E+00    0.116E+00
DAV:   4    -0.621705368519E+02    0.11003E-02   -0.21821E-03  7888   0.716E-01    0.250E-01
DAV:   5    -0.621701788886E+02    0.35796E-03   -0.26773E-04  7296   0.281E-01    0.110E-01
DAV:   6    -0.621696964248E+02    0.48246E-03   -0.15648E-04  8448   0.184E-01    0.128E-01
DAV:   7    -0.621700123591E+02   -0.31593E-03   -0.46072E-05  8456   0.125E-01    0.256E-03
DAV:   8    -0.621700102744E+02    0.20847E-05   -0.24813E-06  4936   0.205E-02
   1 F= -.62170010E+02 E0= -.62170010E+02  d E =-.218115E-14
